# Searches of neighbouring compositions: ZnCr2CuI2Br8

DFT here is VASP in r²SCAN+rVV10. “The potential” is a learned interatomic potential.

Zn2Cr3CuI3Br12, as DFT relaxed it:
P1; a 9.825, b 10.926, c 12.675, α 65.1, β 73.0, γ 74.2
Zn 0.123 0.082 0.047
Zn 0.121 0.713 0.743
Zn 0.882 0.613 0.594
Zn 0.873 0.258 0.282
Cr 0.309 0.862 0.865
Cr 0.710 0.139 0.128
Cr 0.298 0.542 0.536
Cr 0.703 0.790 0.797
Cr 0.305 0.195 0.192
Cr 0.692 0.471 0.467
Cu 0.911 0.932 0.929
Cu 0.093 0.400 0.400
I 0.715 0.890 0.123
I 0.716 0.038 0.797
I 0.505 0.071 0.329
I 0.097 0.136 0.395
I 0.290 0.443 0.205
I 0.285 0.296 0.534
Br 0.509 0.252 0.014
Br 0.507 0.748 0.982
Br 0.110 0.829 0.049
Br 0.905 0.187 0.942
Br 0.102 0.652 0.416
Br 0.890 0.367 0.586
Br 0.305 0.095 0.860
Br 0.298 0.971 0.183
Br 0.505 0.906 0.682
Br 0.497 0.426 0.651
Br 0.111 0.489 0.725
Br 0.889 0.841 0.607
Br 0.120 0.309 0.063
Br 0.898 0.026 0.253
Br 0.710 0.562 0.790
Br 0.291 0.767 0.546
Br 0.302 0.631 0.870
Br 0.703 0.699 0.464
Br 0.495 0.587 0.351
Br 0.891 0.506 0.282
Br 0.111 0.964 0.746
Br 0.901 0.679 0.916
Br 0.691 0.240 0.469
Br 0.716 0.365 0.137
Zn has 5 or 6 I/Br at 2.45–2.94 Å; Cr has 6 I/Br at 2.50–2.75 Å; Cu has 6 I/Br at 2.53–2.91 Å.

The relaxation of Zn2Cr3CuI3Br12 on the coarser k-mesh, printed by the script:
step   energy/eV  volume/Å³  force/(eV/Å)  pressure/GPa  cycles
   1  -649.18813   1139.138         0.168         0.744      23
   2  -649.21595   1162.051        0.1634         0.374      16
   3  -649.23853   1162.576        0.0328         0.011      13

VASP's OSZICAR for Zn2Cr3CuI3Br12, on the final 3×3×2 k-mesh:
       N       E                     dE             d eps       ncg     rms          rms(c)
DAV:   1     0.717836346282E+04    0.71784E+04   -0.13377E+05 10010   0.214E+03
DAV:   2     0.140800827798E+04   -0.57704E+04   -0.54488E+04 12008   0.857E+02
DAV:   3    -0.283633702436E+03   -0.16916E+04   -0.15909E+04 15848   0.541E+02
DAV:   4    -0.668504139545E+03   -0.38487E+03   -0.35910E+03 18400   0.331E+02
DAV:   5    -0.745908384481E+03   -0.77404E+02   -0.74521E+02 18400   0.154E+02
DAV:   6    -0.760822582574E+03   -0.14914E+02   -0.14503E+02 18400   0.102E+02    0.489E+01
DAV:   7    -0.644112064673E+03    0.11671E+03   -0.13822E+02 16592   0.109E+02    0.237E+01
DAV:   8    -0.647638018827E+03   -0.35260E+01   -0.31056E+01 18160   0.384E+01    0.222E+01
DAV:   9    -0.648723336105E+03   -0.10853E+01   -0.70472E+00 17488   0.229E+01    0.152E+01
DAV:  10    -0.648989236432E+03   -0.26590E+00   -0.24592E+00 17256   0.121E+01    0.932E+00
DAV:  11    -0.649114637080E+03   -0.12540E+00   -0.21469E+00 17624   0.956E+00    0.320E+00
DAV:  12    -0.649244117055E+03   -0.12948E+00   -0.40063E-01 17008   0.807E+00    0.172E+00
DAV:  13    -0.649249621548E+03   -0.55045E-02   -0.10618E-01 17912   0.269E+00    0.114E+00
DAV:  14    -0.649246875780E+03    0.27458E-02   -0.28430E-02 17608   0.173E+00    0.518E-01
DAV:  15    -0.649246539684E+03    0.33610E-03   -0.20546E-02 17656   0.109E+00    0.344E-01
DAV:  16    -0.649246486359E+03    0.53325E-04   -0.35294E-03 17696   0.582E-01    0.179E-01
DAV:  17    -0.649246746961E+03   -0.26060E-03   -0.20139E-03 18000   0.303E-01    0.136E-01
DAV:  18    -0.649246677389E+03    0.69572E-04   -0.48638E-04 11640   0.255E-01    0.480E-02
DAV:  19    -0.649246656675E+03    0.20714E-04   -0.22155E-04 14256   0.636E-02    0.351E-02
DAV:  20    -0.649246636218E+03    0.20458E-04   -0.42410E-05  9016   0.767E-02    0.159E-02
DAV:  21    -0.649246626733E+03    0.94846E-05   -0.15300E-05  7680   0.381E-02
   1 F= -.64924663E+03 E0= -.64924663E+03  d E =-.274662E-37  mag=    19.9997

ZnCr3CuI2Br11, as DFT relaxed it:
P1; a 6.324, b 6.330, c 31.015, α 87.3, β 86.7, γ 61.0
Zn 0.853 0.860 0.226
Zn 0.854 0.361 0.226
Cr 0.366 0.734 0.741
Cr 0.991 0.054 0.938
Cr 0.482 0.759 0.424
Cr 0.147 0.423 0.424
Cr 0.326 0.389 0.938
Cr 0.034 0.402 0.741
Cu 0.604 0.196 0.642
Cu 0.553 0.458 0.101
I 0.870 0.955 0.581
I 0.305 0.262 0.096
I 0.358 0.468 0.582
I 0.751 0.708 0.095
Br 0.691 0.710 0.786
Br 0.837 0.106 0.284
Br 0.448 0.088 0.471
Br 0.153 0.737 0.469
Br 0.801 0.442 0.471
Br 0.001 0.362 0.984
Br 0.292 0.719 0.985
Br 0.647 0.071 0.984
Br 0.186 0.449 0.228
Br 0.343 0.409 0.786
Br 0.671 0.373 0.892
Br 0.023 0.724 0.892
Br 0.317 0.080 0.892
Br 0.827 0.738 0.378
Br 0.469 0.452 0.378
Br 0.182 0.094 0.378
Br 0.056 0.727 0.695
Br 0.705 0.436 0.691
Br 0.350 0.081 0.691
Br 0.880 0.112 0.166
Br 0.042 0.061 0.786
Br 0.521 0.773 0.226
Zn has 4 Br at 2.41–2.44 Å; Cr has 6 Br at 2.49–2.58 Å; Cu has 2 or 4 I/Br at 2.44–2.51 Å; I–I contacts of 3.13 Å.

The relaxation of ZnCr3CuI2Br11 on the coarser k-mesh, printed by the script:
step   energy/eV  volume/Å³  force/(eV/Å)  pressure/GPa  cycles
   1  -552.16574   1066.215        0.5841         0.638      26
   2  -552.19065   1086.763        0.5684         0.349      17
   3  -552.27879   1089.511        0.2577         0.045      14
   4  -552.28812   1088.438        0.0776         0.011      14
   5  -552.29207   1088.708        0.0744         0.001      15
   6  -552.29295   1087.711        0.0122        -0.005      16
   7  -552.33887   1087.711        0.3161             0      25
   8  -552.32595    1067.29        0.3132         0.302      16
   9   -552.3609   1081.339        0.0975         0.071      16
  10  -552.25854   1081.339        0.3062         0.117      26
  11  -552.25239   1102.221        0.2842        -0.146      15
  12  -552.28595   1085.733        0.1596         0.036      14
  13  -552.29076   1086.895        0.0965         0.058      14
  14  -552.29311   1087.495        0.0156         0.048      14
  15  -552.33995   1087.495        0.3064        -0.002      25
  16  -552.32707   1067.255        0.3043          0.28      17
  17  -552.36223   1081.119        0.0928         0.064      16
  18  -552.36568   1083.573        0.1556          0.02      15
  19  -552.37446   1083.465        0.0194         0.033      15

VASP's OSZICAR for ZnCr3CuI2Br11, on the final 6×6×1 k-mesh:
       N       E                     dE             d eps       ncg     rms          rms(c)
DAV:   1     0.556187795829E+04    0.55619E+04   -0.12287E+05 17316   0.186E+03
DAV:   2     0.934253346277E+03   -0.46276E+04   -0.43677E+04 24156   0.833E+02
DAV:   3    -0.378410489636E+03   -0.13127E+04   -0.12371E+04 31152   0.506E+02
DAV:   4    -0.612320298898E+03   -0.23391E+03   -0.22309E+03 32640   0.277E+02
DAV:   5    -0.648835048184E+03   -0.36515E+02   -0.34947E+02 32640   0.128E+02
DAV:   6    -0.655437762841E+03   -0.66027E+01   -0.62970E+01 32640   0.613E+01    0.478E+01
DAV:   7    -0.547471522687E+03    0.10797E+03   -0.13760E+02 29928   0.103E+02    0.225E+01
DAV:   8    -0.550982679078E+03   -0.35112E+01   -0.23579E+01 32244   0.336E+01    0.187E+01
DAV:   9    -0.552015329356E+03   -0.10327E+01   -0.40761E+00 31728   0.175E+01    0.137E+01
DAV:  10    -0.552221966984E+03   -0.20664E+00   -0.29617E+00 30504   0.158E+01    0.664E+00
DAV:  11    -0.552325444779E+03   -0.10348E+00   -0.12935E+00 30696   0.110E+01    0.406E+00
DAV:  12    -0.552386913665E+03   -0.61469E-01   -0.20929E-01 31452   0.424E+00    0.174E+00
DAV:  13    -0.552394754926E+03   -0.78413E-02   -0.72760E-02 31176   0.323E+00    0.986E-01
DAV:  14    -0.552392359426E+03    0.23955E-02   -0.28374E-02 31500   0.124E+00    0.521E-01
DAV:  15    -0.552389087079E+03    0.32723E-02   -0.12409E-02 30636   0.105E+00    0.308E-01
DAV:  16    -0.552387235414E+03    0.18517E-02   -0.54762E-03 31596   0.682E-01    0.160E-01
DAV:  17    -0.552386288582E+03    0.94683E-03   -0.17267E-03 31932   0.405E-01    0.131E-01
DAV:  18    -0.552385463398E+03    0.82518E-03   -0.74532E-04 31164   0.258E-01    0.884E-02
DAV:  19    -0.552384079037E+03    0.13844E-02   -0.45410E-04 29748   0.347E-01    0.437E-02
DAV:  20    -0.552383418771E+03    0.66027E-03   -0.10749E-03 28488   0.278E-01    0.394E-02
DAV:  21    -0.552383203047E+03    0.21572E-03   -0.82824E-04 27912   0.205E-01    0.308E-02
DAV:  22    -0.552383027222E+03    0.17583E-03   -0.13033E-04 23376   0.171E-01    0.223E-02
DAV:  23    -0.552383001715E+03    0.25507E-04   -0.33770E-04 28104   0.140E-01    0.114E-02
DAV:  24    -0.552383030611E+03   -0.28896E-04   -0.28894E-04 27216   0.745E-02    0.171E-02
DAV:  25    -0.552383029509E+03    0.11018E-05   -0.63904E-06 12732   0.314E-02
   1 F= -.55238303E+03 E0= -.55237446E+03  d E =-.171337E-01  mag=    18.0376

Zn2Cr3Cu2I3Br14, as DFT relaxed it:
P1; a 6.699, b 7.568, c 15.802, α 92.6, β 97.6, γ 115.0
Zn 0.365 0.350 0.219
Zn 0.312 0.636 0.087
Cr 0.937 0.970 0.730
Cr 0.434 0.176 0.407
Cr 0.936 0.106 0.510
Cu 0.266 0.865 0.881
Cu 0.920 0.551 0.801
I 0.674 0.067 0.950
I 0.646 0.981 0.129
I 0.709 0.190 0.770
Br 0.464 0.395 0.077
Br 0.045 0.639 0.970
Br 0.222 0.372 0.443
Br 0.728 0.311 0.541
Br 0.136 0.529 0.212
Br 0.678 0.463 0.335
Br 0.152 0.912 0.477
Br 0.644 0.975 0.375
Br 0.161 0.769 0.715
Br 0.692 0.832 0.585
Br 0.179 0.029 0.265
Br 0.654 0.691 0.791
Br 0.189 0.151 0.864
Br 0.181 0.243 0.652
Zn has 4 I/Br at 2.40–2.60 Å; Cr has 6 I/Br at 2.45–2.79 Å; Cu has 4 I/Br at 2.39–2.65 Å; I–I contacts of 2.94–3.05 Å.

The relaxation of Zn2Cr3Cu2I3Br14 on the coarser k-mesh, printed by the script:
step   energy/eV  volume/Å³  force/(eV/Å)  pressure/GPa  cycles
   1  -362.10584    704.851         0.412         0.446      22
   2  -362.10324     719.03        0.4138         0.165      15
   3  -362.15739    708.702        0.1307         0.155      16
   4   -362.1635    713.856        0.0482          0.04      13
   5   -362.1646     714.88        0.0184        -0.062      13

VASP's OSZICAR for Zn2Cr3Cu2I3Br14, on the final 4×4×2 k-mesh:
       N       E                     dE             d eps       ncg     rms          rms(c)
DAV:   1     0.348153712851E+04    0.34815E+04   -0.78915E+04 11976   0.195E+03
DAV:   2     0.574317326349E+03   -0.29072E+04   -0.27371E+04 15552   0.787E+02
DAV:   3    -0.238431823129E+03   -0.81275E+03   -0.75907E+03 18144   0.437E+02
DAV:   4    -0.400894940221E+03   -0.16246E+03   -0.15584E+03 21760   0.266E+02
DAV:   5    -0.422998634512E+03   -0.22104E+02   -0.21421E+02 21760   0.136E+02
DAV:   6    -0.426164419116E+03   -0.31658E+01   -0.30774E+01 21760   0.535E+01    0.384E+01
DAV:   7    -0.359622743512E+03    0.66542E+02   -0.79141E+01 19992   0.102E+02    0.192E+01
DAV:   8    -0.361715992382E+03   -0.20932E+01   -0.10999E+01 21120   0.314E+01    0.148E+01
DAV:   9    -0.362122757810E+03   -0.40677E+00   -0.20360E+00 21384   0.153E+01    0.980E+00
DAV:  10    -0.362021103280E+03    0.10165E+00   -0.15988E+00 20936   0.116E+01    0.441E+00
DAV:  11    -0.362182056390E+03   -0.16095E+00   -0.56636E-01 21352   0.760E+00    0.231E+00
DAV:  12    -0.362200141965E+03   -0.18086E-01   -0.98951E-02 21384   0.401E+00    0.167E+00
DAV:  13    -0.362198605763E+03    0.15362E-02   -0.30104E-02 21144   0.290E+00    0.927E-01
DAV:  14    -0.362196354619E+03    0.22511E-02   -0.27438E-02 21248   0.135E+00    0.542E-01
DAV:  15    -0.362196326702E+03    0.27917E-04   -0.96489E-03 21080   0.846E-01    0.199E-01
DAV:  16    -0.362196065598E+03    0.26110E-03   -0.27648E-03 21080   0.492E-01    0.122E-01
DAV:  17    -0.362195918358E+03    0.14724E-03   -0.96496E-04 21112   0.222E-01    0.721E-02
DAV:  18    -0.362195644700E+03    0.27366E-03   -0.39274E-04 20384   0.223E-01    0.576E-02
DAV:  19    -0.362195554840E+03    0.89860E-04   -0.34587E-04 19864   0.193E-01    0.349E-02
DAV:  20    -0.362195547049E+03    0.77912E-05   -0.16692E-04 17792   0.132E-01    0.223E-02
DAV:  21    -0.362195556908E+03   -0.98589E-05   -0.11911E-04 18664   0.687E-02    0.229E-02
DAV:  22    -0.362195557512E+03   -0.60410E-06   -0.73558E-06  8936   0.386E-02
   1 F= -.36219556E+03 E0= -.36219556E+03  d E =-.119899E-38  mag=     9.0000

ZnCr3Cu2I3Br12, as DFT relaxed it:
P1; a 9.731, b 11.123, c 12.641, α 64.3, β 72.8, γ 73.8
Zn 0.119 0.717 0.739
Zn 0.884 0.617 0.596
Cr 0.303 0.853 0.870
Cr 0.704 0.136 0.133
Cr 0.298 0.541 0.533
Cr 0.700 0.789 0.799
Cr 0.294 0.200 0.200
Cr 0.697 0.477 0.465
Cu 0.110 0.065 0.060
Cu 0.907 0.924 0.932
Cu 0.096 0.413 0.404
Cu 0.903 0.266 0.263
I 0.910 0.195 0.927
I 0.703 0.894 0.124
I 0.709 0.033 0.800
I 0.499 0.065 0.338
I 0.703 0.232 0.460
I 0.298 0.439 0.212
Br 0.500 0.256 0.019
Br 0.504 0.740 0.987
Br 0.103 0.809 0.052
Br 0.102 0.658 0.412
Br 0.895 0.369 0.588
Br 0.296 0.080 0.877
Br 0.289 0.981 0.186
Br 0.499 0.909 0.683
Br 0.499 0.420 0.650
Br 0.109 0.491 0.724
Br 0.890 0.842 0.608
Br 0.101 0.321 0.078
Br 0.910 0.017 0.243
Br 0.706 0.565 0.792
Br 0.293 0.763 0.542
Br 0.303 0.629 0.867
Br 0.700 0.701 0.468
Br 0.497 0.590 0.347
Br 0.095 0.153 0.384
Br 0.900 0.519 0.283
Br 0.111 0.961 0.742
Br 0.898 0.677 0.918
Br 0.279 0.319 0.531
Br 0.716 0.356 0.142
Zn has 6 Br at 2.48–2.85 Å; Cr has 6 I/Br at 2.50–2.74 Å; Cu has 5 or 6 I/Br at 2.43–2.99 Å.

The relaxation of ZnCr3Cu2I3Br12 on the coarser k-mesh, printed by the script:
step   energy/eV  volume/Å³  force/(eV/Å)  pressure/GPa  cycles
   1  -649.91933   1132.169        0.1587         0.808      22
   2  -649.95571   1154.941        0.1581         0.418      17
   3  -649.97814   1158.683        0.0412          0.01      15
   4  -649.97923   1159.472        0.0121        -0.006      14

VASP's OSZICAR for ZnCr3Cu2I3Br12, on the final 3×3×2 k-mesh:
       N       E                     dE             d eps       ncg     rms          rms(c)
DAV:   1     0.658955596045E+04    0.65896E+04   -0.14015E+05  9724   0.193E+03
DAV:   2     0.116132025034E+04   -0.54282E+04   -0.51427E+04 13128   0.812E+02
DAV:   3    -0.380831157580E+03   -0.15422E+04   -0.14483E+04 17672   0.518E+02
DAV:   4    -0.691474611877E+03   -0.31064E+03   -0.29149E+03 18400   0.294E+02
DAV:   5    -0.754447034132E+03   -0.62972E+02   -0.60313E+02 18400   0.134E+02
DAV:   6    -0.767496327534E+03   -0.13049E+02   -0.12581E+02 18400   0.885E+01    0.540E+01
DAV:   7    -0.643382748750E+03    0.12411E+03   -0.16182E+02 17272   0.110E+02    0.273E+01
DAV:   8    -0.647765380230E+03   -0.43826E+01   -0.33855E+01 18336   0.441E+01    0.261E+01
DAV:   9    -0.649157193579E+03   -0.13918E+01   -0.85803E+00 17528   0.220E+01    0.184E+01
DAV:  10    -0.649704204628E+03   -0.54701E+00   -0.26628E+00 17136   0.166E+01    0.121E+01
DAV:  11    -0.649748321057E+03   -0.44116E-01   -0.30438E+00 17872   0.107E+01    0.594E+00
DAV:  12    -0.649947737330E+03   -0.19942E+00   -0.89868E-01 16016   0.948E+00    0.226E+00
DAV:  13    -0.649972832218E+03   -0.25095E-01   -0.16246E-01 18304   0.270E+00    0.151E+00
DAV:  14    -0.649976607176E+03   -0.37750E-02   -0.45446E-02 18016   0.192E+00    0.664E-01
DAV:  15    -0.649976250348E+03    0.35683E-03   -0.17577E-02 18128   0.948E-01    0.449E-01
DAV:  16    -0.649976683904E+03   -0.43356E-03   -0.56090E-03 18096   0.605E-01    0.205E-01
DAV:  17    -0.649976964269E+03   -0.28037E-03   -0.17893E-03 16920   0.444E-01    0.116E-01
DAV:  18    -0.649976955532E+03    0.87368E-05   -0.38494E-04 15392   0.162E-01    0.745E-02
DAV:  19    -0.649976956066E+03   -0.53446E-06   -0.19466E-04 13416   0.121E-01    0.439E-02
DAV:  20    -0.649976948590E+03    0.74761E-05   -0.47056E-05  9224   0.607E-02
   1 F= -.64997695E+03 E0= -.64997695E+03  d E =-.120369E-14  mag=    21.9997

ZnI2, as DFT relaxed it:
P42/nmc (origin choice 1); a 4.166, b 4.166, c 12.411, α 90.0, β 90.0, γ 90.0
Zn 2b 0.000 0.000 0.500
I 4d 0.500 0.000 0.129
Zn has 4 I at 2.63 Å.

The relaxation of ZnI2 on the coarser k-mesh, printed by the script:
step   energy/eV  volume/Å³  force/(eV/Å)  pressure/GPa  cycles
   1  -118.32375    224.837        0.0446        -0.322      12
   2  -118.33454     220.36         0.048        -0.074      14
   3  -118.33883    215.457        0.0029         0.021      16

VASP's OSZICAR for ZnI2, on the final 6×6×2 k-mesh:
       N       E                     dE             d eps       ncg     rms          rms(c)
DAV:   1    -0.118426712677E+03   -0.11843E+03   -0.17037E+00  2600   0.248E+01    0.250E+00
DAV:   2    -0.118374204521E+03    0.52508E-01   -0.43276E-01  2336   0.213E+01    0.152E+00
DAV:   3    -0.118376528460E+03   -0.23239E-02   -0.19949E-02  2720   0.376E+00    0.691E-01
DAV:   4    -0.118376239557E+03    0.28890E-03   -0.27633E-03  2240   0.589E-01    0.597E-02
DAV:   5    -0.118376226224E+03    0.13333E-04   -0.20569E-04  2624   0.254E-01    0.759E-02
DAV:   6    -0.118376227522E+03   -0.12982E-05   -0.12685E-05  2296   0.236E-02
   1 F= -.11837623E+03 E0= -.11837623E+03  d E =-.163106E-11

The lowest states of the two searches for ZnCr3Cu2I3Br12, in the potential:
group  atoms  Å³/atom  meV/atom
P1        42    26.96       0.0
P1        42    26.91       0.1
P1        42    26.91       0.3
P1        42    26.90       0.3
P1        42    26.87       0.3
P1        42    27.00       0.4
P1        42    26.87       1.1
P-1       42    29.01       1.9
P1        42    26.82       2.6
P1        42    26.87       3.4
P1        42    26.89       4.0
P1        42    26.88       4.2

The lowest of them:
P1; a 9.676, b 11.049, c 12.521, α 64.0, β 72.8, γ 73.8
Zn 0.121 0.716 0.739
Zn 0.883 0.617 0.595
Cr 0.303 0.855 0.870
Cr 0.704 0.136 0.133
Cr 0.299 0.540 0.532
Cr 0.700 0.790 0.800
Cr 0.295 0.200 0.200
Cr 0.697 0.476 0.465
Cu 0.109 0.065 0.061
Cu 0.909 0.923 0.931
Cu 0.096 0.411 0.404
Cu 0.904 0.266 0.263
I 0.908 0.196 0.926
I 0.702 0.896 0.123
I 0.708 0.033 0.801
I 0.499 0.066 0.340
I 0.703 0.231 0.462
I 0.298 0.438 0.211
Br 0.499 0.256 0.018
Br 0.504 0.741 0.988
Br 0.104 0.808 0.054
Br 0.102 0.659 0.411
Br 0.894 0.368 0.590
Br 0.295 0.082 0.876
Br 0.290 0.980 0.188
Br 0.499 0.909 0.682
Br 0.499 0.421 0.651
Br 0.110 0.490 0.724
Br 0.890 0.844 0.607
Br 0.102 0.322 0.076
Br 0.909 0.016 0.245
Br 0.706 0.566 0.793
Br 0.294 0.764 0.540
Br 0.304 0.629 0.869
Br 0.700 0.702 0.465
Br 0.498 0.589 0.345
Br 0.095 0.152 0.386
Br 0.900 0.519 0.282
Br 0.111 0.962 0.740
Br 0.899 0.677 0.920
Br 0.281 0.318 0.530
Br 0.714 0.355 0.143
Zn has 6 Br at 2.47–2.84 Å; Cr has 6 I/Br at 2.49–2.71 Å; Cu has 5 or 6 I/Br at 2.42–2.99 Å.

The lowest states of the two searches for Zn2Cr3CuI3Br12, in the potential:
group  atoms  Å³/atom  meV/atom
P1        42    27.12       0.0
P1        42    27.12       0.1
P1        42    27.15       0.4
P1        42    27.24       0.5
P1        42    27.21       0.7
P1        42    27.07       0.7
P1        42    27.05       0.7
P1        42    27.02       0.9
P1        42    27.10       0.9
P1        42    27.18       1.0
P1        42    27.01       1.0
P1        42    27.13       1.1

The lowest of them:
P1; a 9.771, b 10.867, c 12.589, α 64.8, β 72.9, γ 74.1
Zn 0.124 0.084 0.046
Zn 0.123 0.710 0.744
Zn 0.881 0.616 0.593
Zn 0.871 0.256 0.283
Cr 0.309 0.862 0.865
Cr 0.709 0.138 0.128
Cr 0.299 0.540 0.535
Cr 0.703 0.791 0.798
Cr 0.304 0.196 0.193
Cr 0.692 0.471 0.467
Cu 0.914 0.931 0.929
Cu 0.090 0.404 0.400
I 0.714 0.891 0.122
I 0.715 0.037 0.800
I 0.505 0.071 0.330
I 0.098 0.134 0.396
I 0.291 0.442 0.206
I 0.287 0.297 0.531
Br 0.510 0.253 0.013
Br 0.506 0.748 0.983
Br 0.111 0.828 0.050
Br 0.905 0.188 0.941
Br 0.102 0.654 0.415
Br 0.889 0.367 0.588
Br 0.305 0.097 0.858
Br 0.299 0.971 0.183
Br 0.505 0.906 0.681
Br 0.498 0.425 0.652
Br 0.111 0.486 0.725
Br 0.889 0.843 0.608
Br 0.118 0.311 0.063
Br 0.898 0.025 0.253
Br 0.709 0.563 0.790
Br 0.292 0.766 0.546
Br 0.302 0.630 0.873
Br 0.703 0.700 0.461
Br 0.495 0.587 0.349
Br 0.890 0.506 0.280
Br 0.113 0.964 0.744
Br 0.901 0.678 0.917
Br 0.691 0.238 0.472
Br 0.714 0.364 0.136
Zn has 5 or 6 I/Br at 2.44–2.94 Å; Cr has 6 I/Br at 2.49–2.71 Å; Cu has 6 I/Br at 2.52–2.94 Å.

The lowest states of the two searches for Zn2Cr3Cu2I3Br14, in the potential:
group  atoms  Å³/atom  meV/atom
P1        24    29.37       0.0
P1        24    29.30       0.6
P1        24    29.59       1.1
P1        48    29.87       3.0
P1        48    29.23       3.2
P1        48    29.34       3.3
P1        48    29.17      13.5
P1        24    29.12      15.5
P1        24    29.03      16.0
P1        24    28.50      16.2
P1        24    28.55      17.3
P1        48    28.02      17.4

The lowest of them:
P1; a 6.639, b 7.598, c 15.610, α 93.4, β 97.2, γ 114.6
Zn 0.375 0.358 0.219
Zn 0.317 0.643 0.087
Cr 0.933 0.966 0.731
Cr 0.436 0.174 0.407
Cr 0.934 0.102 0.510
Cu 0.260 0.862 0.880
Cu 0.900 0.535 0.792
I 0.679 0.077 0.953
I 0.648 0.994 0.128
I 0.695 0.175 0.770
Br 0.487 0.415 0.078
Br 0.047 0.634 0.970
Br 0.222 0.368 0.445
Br 0.723 0.304 0.543
Br 0.147 0.538 0.215
Br 0.684 0.461 0.339
Br 0.151 0.910 0.473
Br 0.645 0.974 0.374
Br 0.155 0.765 0.714
Br 0.691 0.829 0.584
Br 0.184 0.037 0.261
Br 0.650 0.693 0.792
Br 0.185 0.150 0.866
Br 0.177 0.236 0.654
Zn has 4 I/Br at 2.38–2.63 Å; Cr has 6 I/Br at 2.45–2.76 Å; Cu has 3 or 4 I/Br at 2.39–2.63 Å; I–I contacts of 2.86–3.00 Å.

The lowest states of the two searches for ZnCr3CuI3Br10, in the potential:
group  atoms  Å³/atom  meV/atom
P1        18    28.97       0.0
P1        18    29.12       0.2
P1        18    29.14       0.9
P1        18    29.28       1.3
Cm        18    30.17       2.7
P1        36    30.66       4.1
P1        36    29.82       4.3
P1        36    29.59       4.5
P1        36    29.70       4.7
P1        36    28.96       4.7
P1        36    29.77       4.9
P1        36    29.66       5.5

The lowest of them:
P1; a 6.502, b 8.413, c 10.054, α 96.7, β 93.9, γ 106.2
Zn 0.864 0.070 0.280
Cr 0.112 0.391 0.996
Cr 0.263 0.826 0.130
Cr 0.539 0.147 0.926
Cu 0.420 0.203 0.527
I 0.729 0.472 0.544
I 0.518 0.708 0.613
I 0.298 0.988 0.694
Br 0.452 0.405 0.878
Br 0.789 0.301 0.137
Br 0.948 0.805 0.265
Br 0.583 0.880 0.995
Br 0.498 0.993 0.342
Br 0.863 0.197 0.804
Br 0.331 0.572 0.202
Br 0.219 0.094 0.061
Br 0.097 0.272 0.447
Br 0.031 0.662 0.929
Zn has 4 Br at 2.35–2.67 Å; Cr has 6 I/Br at 2.45–2.90 Å; Cu has 4 I/Br at 2.44–2.61 Å; I–I contacts of 2.77–3.14 Å.

The lowest states of the two searches for Zn2Cr3Cu2I4Br13, in the potential:
group  atoms  Å³/atom  meV/atom
P1        24    28.30       0.0
P1        24    28.22       0.4
P1        48    28.34       0.5
P1        24    28.45       5.6
P1        48    28.42       6.6
P1        24    28.57       6.8
P1        24    28.43      11.8
P1        24    28.16      12.4
P1        48    28.38      14.6
P1        24    28.36      14.9
P1        48    28.30      15.1
P1        24    28.03      16.4

The lowest of them:
P1; a 6.321, b 6.435, c 17.561, α 82.0, β 79.7, γ 76.2
Zn 0.183 0.960 0.967
Zn 0.901 0.621 0.459
Cr 0.807 0.554 0.690
Cr 0.951 0.144 0.360
Cr 0.260 0.528 0.798
Cu 0.865 0.090 0.559
Cu 0.011 0.116 0.162
I 0.110 0.540 0.144
I 0.469 0.693 0.049
I 0.431 0.234 0.910
I 0.727 0.411 0.249
Br 0.182 0.399 0.366
Br 0.535 0.750 0.793
Br 0.231 0.963 0.258
Br 0.534 0.328 0.696
Br 0.061 0.348 0.587
Br 0.150 0.882 0.461
Br 0.705 0.894 0.364
Br 0.992 0.305 0.794
Br 0.074 0.781 0.694
Br 0.859 0.121 0.050
Br 0.641 0.816 0.586
Br 0.660 0.352 0.461
Br 0.011 0.748 0.900
Zn has 4 or 6 I/Br at 2.39–2.83 Å; Cr has 6 I/Br at 2.47–2.76 Å; Cu has 4 I/Br at 2.33–2.91 Å; I–I contacts of 2.86–2.98 Å.

The lowest states of the two searches for ZnCr3CuI2Br11, in the potential:
group  atoms  Å³/atom  meV/atom
P1        36    29.62       0.0
P1        36    29.65       0.0
P1        36    28.64       0.8
P1        36    29.64       3.3
P1        36    28.48       3.8
P1        36    29.76       3.8
P1        36    29.55       5.8
P1        36    29.46       6.3
P1        36    29.77       7.3
P1        36    29.82       8.6
P1        36    29.86       8.6
P1        36    29.59       9.5

The lowest of them:
P1; a 6.287, b 6.304, c 31.017, α 87.4, β 86.7, γ 60.3
Zn 0.863 0.853 0.226
Zn 0.866 0.351 0.226
Cr 0.362 0.736 0.741
Cr 0.992 0.055 0.937
Cr 0.480 0.758 0.425
Cr 0.145 0.423 0.425
Cr 0.325 0.389 0.938
Cr 0.031 0.405 0.741
Cu 0.611 0.189 0.644
Cu 0.530 0.490 0.095
I 0.871 0.952 0.580
I 0.297 0.271 0.095
I 0.361 0.462 0.581
I 0.750 0.723 0.094
Br 0.687 0.713 0.787
Br 0.844 0.099 0.285
Br 0.448 0.087 0.471
Br 0.149 0.738 0.470
Br 0.800 0.440 0.472
Br 0.997 0.365 0.983
Br 0.294 0.718 0.984
Br 0.647 0.070 0.983
Br 0.199 0.437 0.228
Br 0.340 0.412 0.786
Br 0.670 0.374 0.891
Br 0.021 0.726 0.891
Br 0.319 0.079 0.891
Br 0.824 0.739 0.378
Br 0.470 0.449 0.379
Br 0.178 0.095 0.378
Br 0.055 0.727 0.696
Br 0.704 0.438 0.692
Br 0.346 0.079 0.692
Br 0.892 0.101 0.166
Br 0.037 0.065 0.787
Br 0.529 0.767 0.226
Zn has 4 Br at 2.40–2.43 Å; Cr has 6 Br at 2.48–2.55 Å; Cu has 2 or 4 I/Br at 2.46–2.56 Å; I–I contacts of 3.10–3.21 Å.
